# The study of self-trapping for S2: ErAs3O9

Its other runs
| Program | Run | Functional | Cutoff or basis | Atoms | k-mesh | Energy (eV) | Levels round the gap (eV) |
| --- | --- | --- | --- | --- | --- | --- | --- |
| VASP | supercell | pbesol | 300 eV | 78 | one point | −537.17247 | 2.752 2.773 6.552 6.883 |
| VASP | supercell | r2scan+rvv10 | 420 eV | 78 | one point | −923.77906 | 2.026 2.036 6.615 6.956 |
| VASP | neutral supercell distorted for a carrier | pbesol | 300 eV | 78 | one point | −536.37201 | 3.137 4.086 6.494 6.809 |
| VASP | neutral supercell distorted for a carrier | pbesol | 300 eV | 78 | one point | −536.44027 | 3.088 3.342 6.511 6.810 |
| VASP | neutral supercell distorted for a carrier | pbesol | 300 eV | 78 | one point | −536.34960 | 3.077 3.606 6.515 6.819 |
| VASP | neutral supercell distorted for a carrier | pbesol | 300 eV | 78 | one point | −536.50916 | 3.064 3.267 6.513 6.815 |
| VASP | neutral supercell distorted for a carrier | pbesol | 300 eV | 78 | one point | −536.34901 | 3.148 4.105 6.495 6.805 |
| VASP | neutral supercell distorted for a carrier | r2scan+rvv10 | 420 eV | 78 | one point | −922.90761 | 2.600 3.474 6.544 6.866 |
| VASP | supercell | pbesol | 300 eV | 78 | one point | −537.16919 | 2.751 2.772 6.552 6.883 |
| VASP | neutral supercell distorted for a carrier | pbesol | 300 eV | 78 | one point | −536.58307 | 3.200 3.816 6.499 6.810 |
| VASP | neutral supercell distorted for a carrier | pbesol | 300 eV | 78 | one point | −536.67523 | 3.344 3.453 6.494 6.792 |
| VASP | neutral supercell distorted for a carrier | pbesol | 300 eV | 78 | one point | −536.72998 | 3.231 3.320 6.511 6.816 |
| VASP | neutral supercell distorted for a carrier | pbesol | 300 eV | 78 | one point | −536.70863 | 3.296 3.368 6.495 6.804 |
| VASP | neutral supercell distorted for a carrier | pbesol | 300 eV | 78 | one point | −536.55153 | 3.181 3.788 6.489 6.803 |
| VASP | neutral supercell distorted for a carrier | pbesol | 300 eV | 78 | one point | −536.91624 | 3.089 3.203 6.524 6.837 |
| VASP | neutral supercell distorted for a carrier | pbesol | 300 eV | 78 | one point | −536.87907 | 3.185 3.250 6.514 6.823 |
| VASP | neutral supercell distorted for a carrier | r2scan+rvv10 | 420 eV | 78 | one point | −923.48521 | 2.403 2.530 6.577 6.894 |
